# Thermoelectric transport: SrEuCdSe3O9, polymorph S803

The nominal charges in SrEuCdSe3O9 are Sr +2, Eu +2, Cd +2, Se +4 and O -2.

Conditions
Spin–orbit coupling is left out, though it's strong in the open f shell of Eu. So the moments are of spin alone, and wherever f states carry the current these values may be off by far more than their error bars.

Seebeck coefficient from the bands alone at 300 K, by net doping, for S803 with a gap of 1.42 eV, in μV/K (VASP, r²SCAN+U without spin–orbit coupling; BoltzTraP2; ± is the largest change with a tenth of the k-points left out)
| State | Carriers | 10¹⁸ per cm³ | 10¹⁹ | 10²⁰ | 10¹⁹, with the rate following the density of states |
| --- | --- | --- | --- | --- | --- |
| S803 | electrons (too heavy for band transport) | −606 | −409 ± 4 | −222 | −300 |

Flat bands
The holes of S803 have a mass over 30, so a band's Seebeck coefficient doesn't apply to them.

Spins
U − J is 5.8 eV on Eu f, as fixed by matching HSE06's gap in this compound. The moments were started parallel, as in the lowest of the calculated orders, and the cell ended with 28.0 μB. That state is kept at every temperature. That parts the two spins' edges by over 1.2 eV for holes and 30 meV for electrons. Once heat disorders the moments both spins would count alike, which can double a band's effective density of states and add up to (k/e) ln 2 to the size of its Seebeck coefficient.

No power factor or zT
Neither is given for holes and electrons, since their scattering wasn't calculated.
